# A search for the whole electrode reaction for S2: Co12PbO19

Its self-consistent runs, the preliminary ones and those for corrections included. Energies and band edges depend on the cutoff and k-points, and different programs and functionals share no zero
| Program | Functional | Cutoff (eV) | Cell | Å³/atom | k-points | Energy (eV) | Pressure (GPa) | Largest force (eV/Å) |
| --- | --- | --- | --- | --- | --- | --- | --- | --- |
| VASP | r2scan+rvv10 (spin) | 500 | Co4O6 | 8.434 | 13 | −103.94395 |  | 0.3166 |
| VASP | r2scan+rvv10 | 600 | Co4O6 | 8.364 | 10 | −104.12758 | 0.120 | 0.0287 |
| VASP | r2scan+rvv10 (spin) | 500 | Co4O6 | 9.544 | 24 | −101.66636 |  | 0.4115 |
| VASP | r2scan+rvv10 (spin) | 500 | Co4O6 | 9.544 | 24 | −101.30517 |  | 1.1535 |
| VASP | r2scan+rvv10 | 500 | Co4O6 | 8.364 | 13 | −103.95457 |  | 0.0337 |
| VASP | r2scan+rvv10 (spin) | 500 | Co4O6 | 9.544 | 24 | −101.03209 |  | 0.8519 |
| VASP | r2scan+rvv10 | 600 | Co4O6 | 8.364 | 40 | −104.12726 | 0.151 | 0.0310 |
| VASP | r2scan+rvv10 (spin) | 500 | Pb2O2 | 21.230 | 15 | −127.69111 |  | 0.1246 |
| VASP | r2scan+rvv10 | 600 | Pb2O2 | 19.863 | 9 | −127.71698 | 0.051 | 0.0001 |
| VASP | r2scan+rvv10 | 600 | Pb2O2 | 19.863 | 39 | −127.71954 | 0.023 | 0.0108 |
| VASP | r2scan+rvv10 (spin) | 500 | Li2O1 | 7.961 | 16 | −19.90133 |  | 0.0000 |
| VASP | r2scan+rvv10 | 600 | Li2O1 | 7.968 | 10 | −19.90801 | 0.002 | 0.0000 |
| VASP | r2scan+rvv10 | 600 | Li2O1 | 7.968 | 35 | −19.90823 | 0.003 | 0.0000 |
| VASP | r2scan+rvv10 (spin) | 500 | Li30Pb8 | 19.322 | 3 | −579.78256 |  | 0.0607 |
| VASP | r2scan+rvv10 | 600 | Li30Pb8 | 19.120 | 4 | −580.10909 | 0.016 | 0.0137 |
| VASP | r2scan+rvv10 | 600 | Li30Pb8 | 19.120 | 8 | −580.08056 | −0.078 | 0.0127 |
| VASP | r2scan+rvv10 (spin) | 500 | Co1 | 11.031 | 29 | −13.90649 |  | 0.0000 |
| VASP | r2scan+rvv10 (spin) | 600 | Co1 | 10.802 | 72 | −13.93967 | 0.095 | 0.0000 |
| VASP | r2scan+rvv10 | 500 | Co1 | 10.802 | 145 | −13.08435 |  | 0.0000 |
| VASP | r2scan+rvv10 (spin) | 500 | Co1 | 10.802 | 145 | −13.90750 |  | 0.0000 |
| VASP | r2scan+rvv10 (spin) | 500 | Co2 | 10.802 | 85 | −26.53914 |  | 0.0000 |
| VASP | r2scan+rvv10 (spin) | 500 | Co2 | 10.802 | 333 | −27.11464 |  | 0.0000 |
| VASP | r2scan+rvv10 (spin) | 500 | Co4 | 10.802 | 45 | −54.14052 |  | 0.0000 |
| VASP | r2scan+rvv10 (spin) | 500 | Co4 | 10.802 | 115 | −54.27641 |  | 1.3385 |
| VASP | r2scan+rvv10 (spin) | 600 | Co1 | 10.802 | 328 | −13.94200 | 0.957 | 0.0000 |
